# Thermal expansion and heat capacity: BaMgZnCd2O5, polymorph S67

The nominal charges in BaMgZnCd2O5 are Ba +2, Mg +2, Zn +2, Cd +2 and O -2.

Thermal expansion and heat capacity of polymorph S67, from harmonic phonons in the learned potential
| At 300 K | Value | Error bar | The bar covers |
| --- | --- | --- | --- |
| Volume expansion, first order (10⁻⁶/K) | 34.0 | ±4.8 | supercell, mesh and strain; the two theories |
| Volume expansion, quasi-harmonic over volume (10⁻⁶/K) | 34.2 | ±1.8 | the two theories; the fit's range |
| Grüneisen parameter, αBV/Cv | 1.67 | ±0.26 | supercell, mesh and strain; the two theories |
| Cp (J/(K mol of atoms)) | 21.46 | ±0.16 | supercell, mesh and strain; the expansion's bar |
| Vibrational entropy (J/(K mol of atoms)) | 25.09 | ±0.01 | supercell, mesh and strain |
| Static bulk modulus (GPa) | 127.6 | ±2.1 | supercell, mesh and strain |
| Bulk modulus, quasi-harmonic over volume (GPa) | 119.5 | ±3.3 | the fit's range |
| Cp (J/(g K)) | 0.404 | ±0.003 | supercell, mesh and strain; the expansion's bar |
| Debye temperature of the hot limit, from the mean square frequency (K) | 587 | not calculated | nothing |

Linear expansion of S67 at 300 K, to first order (10⁻⁶/K)
| Run | Along a | Along b | Along c | Least principal value | Middle | Greatest |
| --- | --- | --- | --- | --- | --- | --- |
| Main | 11.4 | 18.5 | 4.1 | 4.1 | 11.4 | 18.5 |
| Repeated with other settings | 16.4 | 4.0 | 8.7 | 4.0 | 8.7 | 16.4 |

Against temperature
| T (K) | Volume expansion, first order (10⁻⁶/K) | Volume expansion, quasi-harmonic over volume (10⁻⁶/K) | Cp, first order (J/(g K)) | Bulk modulus, quasi-harmonic over volume (GPa) |
| --- | --- | --- | --- | --- |
| 100 | 17.9 | 18.0 | 0.202 | 123.6 |
| 200 | 29.1 | 29.1 | 0.340 | 121.6 |
| 300 | 34.0 | 34.2 | 0.404 | 119.5 |
| 400 | 36.2 | 36.9 | 0.435 | 117.4 |
| 600 | 38.1 | none | 0.466 | none |
| 900 | 39.0 | none | 0.488 | none |

Sources of the error bar on the first-order volume expansion of S67, added in quadrature
| Source | Arithmetic | Change (10⁻⁶/K) |
| --- | --- | --- |
| supercell, mesh and strain | 29.14 − 33.97 | −4.83 |
| the two theories | 34.21 − 33.97 | 0.24 |

Limits and warnings
No bar covers anharmonicity beyond the quasi-harmonic level or the functional's error.
The two runs' linear values differ by over half of their range, so the anisotropy isn't resolved.
With the force constants interpolated between the supercell's own wave vectors, S67 has imaginary modes down to 0.56i THz, which are left out of any sum that meets them. At Γ, where nothing is interpolated, the lowest is 0.56i THz. So the structure may distort when cold, and values that hang on the lowest modes are unsure.
In S67 44% of the rms force at 600 K isn't harmonic, so its values at that temperature and above are rough.
No separate long-range electric term is added to the phonons, so the splitting of longitudinal from transverse optical modes is missing at Γ and rough near it.
Values above room temperature assume that the phase survives.

Wall time and hardware
The relaxation and the phonons at rest, under strain and at each volume, with their tests, in the learned potential, for S67 (60 atoms in the cell): 957 s on one H100 and 20 CPU cores, both shared with up to five other calculations.


The route over volume fits a parabola to the phonons' free energy and entropy. On the same volumes, other polynomials give:
| T (K) | Fit | Volume expansion (10⁻⁶/K) | Bulk modulus (GPa) |
| --- | --- | --- | --- |
| 300 | Parabola, as above | 34.2 | 119.5 |
| 300 | Cubic | 30.1 | 130.8 |
| 300 | Quartic | 29.7 | 132.4 |
| 400 | Parabola, as above | 36.9 | 117.4 |
| 400 | Cubic | 30.4 | 134.1 |
| 400 | Quartic | 29.6 | 137.1 |
So these quasi-harmonic values hang on the fit's order, which no bar covers. The higher orders also follow the noise more, so they
  don't replace the parabola's.